# Searches of neighbouring compositions: AlAg10B5Se6S8

DFT here is VASP in r²SCAN+rVV10. “The potential” is a learned interatomic potential.

AgBS2, as DFT relaxed it:
Ima2; a 5.239, b 8.051, c 6.508, α 90.0, β 90.0, γ 90.0
Ag 4b 0.750 0.935 0.290
B 4a 0.000 0.000 0.819
S 4b 0.250 0.123 0.662
S 4b 0.250 0.621 0.479
Ag has 3 S at 2.47–2.64 Å; B has 4 S at 1.93–1.94 Å.

The relaxation of AgBS2 on the coarser k-mesh, printed by the script:
step  energy/eV  volume/Å³  force/(eV/Å)  pressure/GPa  cycles
   1  -86.38001    136.443         0.081         0.767       9
   2  -86.37741    139.185        0.0733        -0.293      15
   3  -86.38794    137.183        0.0218         0.088      10
   4  -86.38816    137.225        0.0049         0.053      12

VASP's OSZICAR for AgBS2, on the final 5×5×5 k-mesh:
       N       E                     dE             d eps       ncg     rms          rms(c)
DAV:   1    -0.864343214807E+02   -0.86434E+02   -0.20389E+00  3840   0.134E+01    0.207E+00
DAV:   2    -0.863857806875E+02    0.48541E-01   -0.19481E-01  4384   0.883E+00    0.133E+00
DAV:   3    -0.863883675869E+02   -0.25869E-02   -0.44932E-02  4128   0.144E+00    0.717E-01
DAV:   4    -0.863885623710E+02   -0.19478E-03   -0.10453E-02  4096   0.203E+00    0.246E-01
DAV:   5    -0.863880344679E+02    0.52790E-03   -0.24442E-03  4096   0.106E+00    0.242E-02
DAV:   6    -0.863880684614E+02   -0.33994E-04   -0.28596E-04  4032   0.127E-01    0.226E-02
DAV:   7    -0.863880713295E+02   -0.28681E-05   -0.19808E-05  3512   0.609E-02    0.649E-03
DAV:   8    -0.863880734884E+02   -0.21588E-05   -0.67480E-06  2200   0.264E-02
   1 F= -.86388073E+02 E0= -.86388073E+02  d E =-.171845E-36

Ag4B2S5, as DFT relaxed it:
P1; a 6.207, b 6.585, c 10.458, α 88.3, β 88.9, γ 62.1
Ag 0.536 0.615 0.482
Ag 0.606 0.212 0.198
Ag 0.293 0.090 0.356
Ag 0.048 0.610 0.017
Ag 0.785 0.725 0.258
Ag 0.291 0.707 0.234
Ag 0.662 0.354 0.923
Ag 0.161 0.375 0.584
B 0.611 0.857 0.731
B 0.113 0.852 0.764
B 0.350 0.990 0.988
B 0.862 0.010 0.502
S 0.954 0.659 0.762
S 0.821 0.244 0.378
S 0.460 0.657 0.731
S 0.242 0.221 0.116
S 0.970 0.102 0.647
S 0.066 0.709 0.426
S 0.463 0.100 0.847
S 0.576 0.694 0.066
S 0.062 0.970 0.938
S 0.566 0.000 0.553
Ag has 2 to 4 S at 2.40–2.76 Å; B has 4 S at 1.88–2.02 Å.

The relaxation of Ag4B2S5 on the coarser k-mesh, printed by the script:
step   energy/eV  volume/Å³  force/(eV/Å)  pressure/GPa  cycles
   1  -264.50698    374.523        0.1246         0.761       9
   2   -264.4972     382.06        0.1163        -0.647      13
   3  -264.52871    377.268        0.0546         0.031      11
   4  -264.53033      377.6        0.0297        -0.006      12

VASP's OSZICAR for Ag4B2S5, on the final 4×4×3 k-mesh:
       N       E                     dE             d eps       ncg     rms          rms(c)
DAV:   1    -0.264674401080E+03   -0.26467E+03   -0.64957E+00 10448   0.151E+01    0.350E+00
DAV:   2    -0.264529687395E+03    0.14471E+00   -0.67842E-01 10800   0.943E+00    0.226E+00
DAV:   3    -0.264536904532E+03   -0.72171E-02   -0.15417E-01 11264   0.172E+00    0.119E+00
DAV:   4    -0.264536975432E+03   -0.70900E-04   -0.37121E-02 10712   0.233E+00    0.466E-01
DAV:   5    -0.264535462320E+03    0.15131E-02   -0.10363E-02 10832   0.119E+00    0.761E-02
DAV:   6    -0.264535494037E+03   -0.31717E-04   -0.92767E-04 11864   0.270E-01    0.508E-02
DAV:   7    -0.264535501384E+03   -0.73472E-05   -0.86022E-05 10120   0.577E-02    0.185E-02
DAV:   8    -0.264535504988E+03   -0.36033E-05   -0.98938E-06  5200   0.340E-02
   1 F= -.26453550E+03 E0= -.26453550E+03  d E =-.441405E-24

AgBSe2, as DFT relaxed it:
Ima2; a 5.548, b 8.276, c 6.813, α 90.0, β 90.0, γ 90.0
Ag 4b 0.750 0.045 0.893
B 4a 0.000 0.000 0.369
Se 4b 0.250 0.130 0.207
Se 4b 0.250 0.869 0.530
Ag has 3 Se at 2.57–2.84 Å; B has 4 Se at 2.07 Å.

The relaxation of AgBSe2 on the coarser k-mesh, printed by the script:
step   energy/eV  volume/Å³  force/(eV/Å)  pressure/GPa  cycles
   1  -110.05691    154.278        0.0827         1.318      10
   2  -110.05952    157.375        0.0926         0.492      12
   3  -110.07468    156.514         0.028        -0.069      11
   4  -110.07518    156.428        0.0111         0.032      12

VASP's OSZICAR for AgBSe2, on the final 5×5×5 k-mesh:
       N       E                     dE             d eps       ncg     rms          rms(c)
DAV:   1    -0.110137563366E+03   -0.11014E+03   -0.18336E+00  3824   0.126E+01    0.154E+00
DAV:   2    -0.110075618493E+03    0.61945E-01   -0.18859E-01  4360   0.797E+00    0.771E-01
DAV:   3    -0.110078387743E+03   -0.27692E-02   -0.44077E-02  4056   0.120E+00    0.338E-01
DAV:   4    -0.110078455318E+03   -0.67576E-04   -0.60699E-03  4088   0.155E+00    0.146E-01
DAV:   5    -0.110078180063E+03    0.27526E-03   -0.13538E-03  4456   0.597E-01    0.235E-02
DAV:   6    -0.110078200283E+03   -0.20220E-04   -0.19617E-04  3896   0.104E-01    0.165E-02
DAV:   7    -0.110078198105E+03    0.21782E-05   -0.74928E-06  2928   0.391E-02
   1 F= -.11007820E+03 E0= -.11007820E+03  d E =-.899887E-18

Ag3BS3, as DFT relaxed it:
P212121; a 6.261, b 7.823, c 10.542, α 90.0, β 90.0, γ 90.0
Ag 4a 0.600 0.501 0.598
Ag 4a 0.089 0.302 0.710
Ag 4a 0.257 0.758 0.602
B 4a 0.132 0.428 0.398
S 4a 0.998 0.535 0.529
S 4a 0.418 0.463 0.378
S 4a 0.007 0.785 0.210
Ag has 3 or 4 S at 2.51–2.70 Å; B has 3 S at 1.82–1.83 Å.

The relaxation of Ag3BS3 on the coarser k-mesh, printed by the script:
step   energy/eV  volume/Å³  force/(eV/Å)  pressure/GPa  cycles
   1   -355.7573    514.629        0.0712         0.306       9
   2  -355.73426    524.989        0.0706        -1.077      19
   3  -355.77899    516.339         0.013         0.089      14

VASP's OSZICAR for Ag3BS3, on the final 4×3×2 k-mesh:
       N       E                     dE             d eps       ncg     rms          rms(c)
DAV:   1    -0.356169732452E+03   -0.35617E+03   -0.95654E+00  6792   0.169E+01    0.441E+00
DAV:   2    -0.355837582883E+03    0.33215E+00   -0.13910E+00  6944   0.111E+01    0.254E+00
DAV:   3    -0.355857760184E+03   -0.20177E-01   -0.26442E-01  7040   0.176E+00    0.146E+00
DAV:   4    -0.355857527082E+03    0.23310E-03   -0.47636E-02  6720   0.210E+00    0.605E-01
DAV:   5    -0.355855658302E+03    0.18688E-02   -0.14026E-02  6912   0.104E+00    0.747E-02
DAV:   6    -0.355855711503E+03   -0.53201E-04   -0.12414E-03  7456   0.225E-01    0.549E-02
DAV:   7    -0.355855741170E+03   -0.29667E-04   -0.12183E-04  5880   0.581E-02    0.144E-02
DAV:   8    -0.355855750502E+03   -0.93323E-05   -0.14758E-05  3424   0.249E-02    0.386E-03
DAV:   9    -0.355855754155E+03   -0.36533E-05   -0.72356E-06  2816   0.184E-02
   1 F= -.35585575E+03 E0= -.35585575E+03  d E =-.291627E-48

Ag9BS6, as DFT relaxed it:
P1; a 7.386, b 7.401, c 7.415, α 90.8, β 119.3, γ 119.0
Ag 0.452 0.451 0.959
Ag 0.485 0.931 0.502
Ag 0.925 0.961 0.550
Ag 0.564 0.886 0.931
Ag 0.324 0.344 0.313
Ag 0.293 0.960 0.052
Ag 0.721 0.641 0.735
Ag 0.988 0.852 0.216
Ag 0.989 0.466 0.001
B 0.936 0.441 0.460
S 0.458 0.714 0.203
S 0.729 0.341 0.575
S 0.160 0.346 0.558
S 0.719 0.317 0.143
S 0.134 0.759 0.560
S 0.954 0.036 0.932
Ag has 2 to 4 S at 2.46–3.05 Å; B has 4 S at 1.94–1.95 Å.

The relaxation of Ag9BS6 on the coarser k-mesh, printed by the script:
step   energy/eV  volume/Å³  force/(eV/Å)  pressure/GPa  cycles
   1   -226.0885    300.572        0.1025        -1.579      10
   2  -226.12798    294.599        0.1209         -0.42      14
   3  -226.14398    292.187        0.0427          0.11      11
   4  -226.14436    291.992         0.041         0.144      12
   5  -226.14524    292.329        0.0169         0.104      13

VASP's OSZICAR for Ag9BS6, on the final 5×4×4 k-mesh:
       N       E                     dE             d eps       ncg     rms          rms(c)
DAV:   1    -0.226266812175E+03   -0.22627E+03   -0.51846E+00 15248   0.147E+01    0.313E+00
DAV:   2    -0.226161749643E+03    0.10506E+00   -0.56985E-01 16160   0.828E+00    0.188E+00
DAV:   3    -0.226165163808E+03   -0.34142E-02   -0.72244E-02 15832   0.143E+00    0.954E-01
DAV:   4    -0.226164200011E+03    0.96380E-03   -0.14253E-02 15408   0.146E+00    0.287E-01
DAV:   5    -0.226163572666E+03    0.62735E-03   -0.39087E-03 16328   0.660E-01    0.549E-02
DAV:   6    -0.226163613802E+03   -0.41135E-04   -0.35362E-04 16704   0.133E-01    0.370E-02
DAV:   7    -0.226163623974E+03   -0.10172E-04   -0.14241E-05  8952   0.396E-02    0.121E-02
DAV:   8    -0.226163635789E+03   -0.11816E-04   -0.18531E-05  9696   0.247E-02    0.331E-03
DAV:   9    -0.226163636011E+03   -0.22174E-06   -0.35102E-06  6336   0.215E-02
   1 F= -.22616364E+03 E0= -.22616364E+03  d E =-.299055E-19

B2S3, as DFT relaxed it:
P21/c; a 3.998, b 10.715, c 18.662, α 90.0, β 98.2, γ 90.0
B 4e 0.749 0.684 0.902
B 4e 0.935 0.037 0.321
B 4e 0.053 0.216 0.743
B 4e 0.451 0.100 0.010
S 4e 0.198 0.295 0.668
S 4e 0.035 0.794 0.675
S 4e 0.394 0.234 0.514
S 4e 0.193 0.483 0.095
S 4e 0.021 0.949 0.244
S 4e 0.401 0.969 0.070
B has 3 S at 1.79–1.83 Å.

The relaxation of B2S3 on the coarser k-mesh, printed by the script:
step   energy/eV  volume/Å³  force/(eV/Å)  pressure/GPa  cycles
   1  -323.51955    940.243        0.0992        -0.613       9
   2  -323.62389    925.004        0.0981        -0.569       9
   3  -323.72223    911.343        0.0979        -0.555       9
   4  -323.81653      898.4         0.097         -0.54       9
   5  -323.90777    885.723        0.0947        -0.522       9
   6  -323.99485    873.083        0.0908        -0.497       9
   7    -324.077    860.215         0.085        -0.459       9
   8  -324.15193    847.145        0.0771        -0.407       9
   9  -324.21784    833.719        0.0665        -0.338       9
  10  -324.27134     819.93        0.0523        -0.248       9
  11  -324.30781     805.86        0.0334        -0.125       9
  12  -324.32235    791.238         0.006         0.033       9

VASP's OSZICAR for B2S3, on the final 6×2×2 k-mesh:
       N       E                     dE             d eps       ncg     rms          rms(c)
DAV:   1    -0.324431218455E+03   -0.32443E+03   -0.67498E+00  5288   0.974E+00    0.422E+00
DAV:   2    -0.324347921414E+03    0.83297E-01   -0.28528E-01  5408   0.174E+00    0.299E+00
DAV:   3    -0.324361760542E+03   -0.13839E-01   -0.22853E-01  5504   0.118E+00    0.493E-01
DAV:   4    -0.324351124165E+03    0.10636E-01   -0.60544E-02  5504   0.730E-01    0.421E-01
DAV:   5    -0.324351398164E+03   -0.27400E-03   -0.60717E-03  5520   0.237E-01    0.986E-02
DAV:   6    -0.324351431123E+03   -0.32959E-04   -0.40161E-04  6024   0.651E-02    0.753E-02
DAV:   7    -0.324351462036E+03   -0.30913E-04   -0.12442E-04  5560   0.314E-02    0.158E-02
DAV:   8    -0.324351464028E+03   -0.19923E-05   -0.73673E-06  3432   0.113E-02
   1 F= -.32435146E+03 E0= -.32435146E+03  d E =-.190179E-11

BSe2, as DFT relaxed it:
P21/c; a 7.245, b 11.214, c 8.043, α 90.0, β 118.1, γ 90.0
B 4e 0.318 0.366 0.233
B 4e 0.515 0.132 0.250
Se 4e 0.250 0.535 0.224
Se 4e 0.577 0.302 0.259
Se 4e 0.250 0.076 0.222
Se 4e 0.095 0.263 0.211
B has 3 Se at 1.92–1.95 Å; Se–Se contacts of 2.36 Å.

The relaxation of BSe2 on the coarser k-mesh, printed by the script:
step   energy/eV  volume/Å³  force/(eV/Å)  pressure/GPa  cycles
   1  -289.04057    668.168        0.3164        -0.594       8
   2  -289.12418    654.863         0.321        -0.527      10
   3  -289.22021    639.679        0.3058        -0.468      10
   4   -289.3111    624.012        0.2778        -0.395      10
   5  -289.39392    607.355        0.2333         -0.28      10
   6  -289.45811    589.015         0.156         -0.12      10
   7  -289.47389    571.231        0.0588         0.096      10
   8  -289.47516    573.297        0.0467          0.04       9
   9  -289.47898    577.056        0.0161        -0.034       9
  10  -289.47863    575.582        0.0275          0.07       9
  11  -289.47954    574.859        0.0053         0.021       8
  12   -289.3076    574.858        0.2386        -0.038       8
  13  -289.30058    586.416        0.2456        -0.288      10
  14  -289.32671    576.419        0.0169         0.009       9

VASP's OSZICAR for BSe2, on the final 4×4×2 k-mesh:
       N       E                     dE             d eps       ncg     rms          rms(c)
DAV:   1    -0.289427210649E+03   -0.28943E+03   -0.32537E+00  4552   0.827E+00    0.154E+00
DAV:   2    -0.289315674714E+03    0.11154E+00   -0.22829E-01  4504   0.185E+00    0.577E-01
DAV:   3    -0.289325887116E+03   -0.10212E-01   -0.10811E-01  4608   0.845E-01    0.282E-01
DAV:   4    -0.289326403176E+03   -0.51606E-03   -0.87204E-03  4632   0.357E-01    0.173E-01
DAV:   5    -0.289326745921E+03   -0.34274E-03   -0.16199E-03  4332   0.154E-01    0.311E-02
DAV:   6    -0.289326702716E+03    0.43205E-04   -0.12204E-04  4888   0.559E-02    0.121E-02
DAV:   7    -0.289326707687E+03   -0.49710E-05   -0.46399E-05  4496   0.214E-02
   1 F= -.28932671E+03 E0= -.28932671E+03  d E =-.561515E-11

BSe, as DFT relaxed it:
C2/m; a 14.943, b 3.259, c 8.832, α 90.0, β 111.1, γ 90.0
B 4i 0.640 0.500 0.898
B 4i 0.722 0.500 0.807
B 4i 0.555 0.000 0.575
Se 4i 0.639 0.500 0.561
Se 4i 0.685 0.500 0.148
Se 4i 0.548 0.000 0.810
B has 3 Se at 2.07–2.12 Å.

The relaxation of BSe on the coarser k-mesh, printed by the script:
step   energy/eV  volume/Å³  force/(eV/Å)  pressure/GPa  cycles
   1  -131.67426    209.417         0.086        -0.831       9
   2  -131.69142    205.235        0.0958        -0.568      10
   3  -131.70178    199.746        0.0348         0.055      10
   4  -131.70226    200.627        0.0057         0.024       9

VASP's OSZICAR for BSe, on the final 7×4×3 k-mesh:
       N       E                     dE             d eps       ncg     rms          rms(c)
DAV:   1    -0.131868930420E+03   -0.13187E+03   -0.17912E+00  5008   0.931E+00    0.127E+00
DAV:   2    -0.131754712909E+03    0.11422E+00   -0.24765E-01  4224   0.282E+00    0.453E-01
DAV:   3    -0.131758423000E+03   -0.37101E-02   -0.90804E-02  4920   0.125E+00    0.220E-01
DAV:   4    -0.131758994921E+03   -0.57192E-03   -0.10547E-02  4696   0.527E-01    0.138E-01
DAV:   5    -0.131759048339E+03   -0.53419E-04   -0.16403E-03  4728   0.210E-01    0.392E-02
DAV:   6    -0.131758946689E+03    0.10165E-03   -0.25346E-04  4744   0.115E-01    0.876E-03
DAV:   7    -0.131758963370E+03   -0.16682E-04   -0.77372E-05  5008   0.392E-02    0.848E-03
DAV:   8    -0.131758964885E+03   -0.15147E-05   -0.90799E-06  3704   0.152E-02
   1 F= -.13175896E+03 E0= -.13175896E+03  d E =-.897841E-13

Ag2S, as DFT relaxed it:
C2/m; a 6.899, b 4.788, c 7.070, α 90.0, β 90.2, γ 90.0
Ag 2b 0.500 0.000 0.000
Ag 4i 0.130 0.000 0.250
Ag 2d 0.500 0.000 0.500
S 4i 0.259 0.000 0.750
Ag has 2 or 3 S at 2.43–2.68 Å.

The relaxation of Ag2S on the coarser k-mesh, printed by the script:
step  energy/eV  volume/Å³  force/(eV/Å)  pressure/GPa  cycles
   1  -91.30995     121.61        0.2306         0.312       9
   2  -91.32582     119.18         0.225         0.849      11
   3  -91.35655    116.572         0.121         0.839      11
   4  -91.36285    117.218        0.0891        -0.511      12
   5  -91.36631     116.45        0.0116         0.033      11
   6   -91.3663     116.76        0.0302         0.044      10
   7  -91.36653    116.843        0.0236          0.02      13
   8  -91.36671    116.765        0.0061        -0.005      12

VASP's OSZICAR for Ag2S, on the final 6×6×4 k-mesh:
       N       E                     dE             d eps       ncg     rms          rms(c)
DAV:   1    -0.914275217901E+02   -0.91428E+02   -0.17022E+00  8136   0.149E+01    0.181E+00
DAV:   2    -0.913759633061E+02    0.51558E-01   -0.25314E-01  8976   0.740E+00    0.993E-01
DAV:   3    -0.913749655556E+02    0.99775E-03   -0.17925E-02  8816   0.889E-01    0.539E-01
DAV:   4    -0.913739333218E+02    0.10322E-02   -0.37115E-03  8208   0.941E-01    0.119E-01
DAV:   5    -0.913737781690E+02    0.15515E-03   -0.70439E-04  9464   0.381E-01    0.339E-02
DAV:   6    -0.913737909224E+02   -0.12753E-04   -0.53737E-05  7776   0.581E-02    0.158E-02
DAV:   7    -0.913737925176E+02   -0.15952E-05   -0.26311E-06  4728   0.256E-02
   1 F= -.91373793E+02 E0= -.91373793E+02  d E =-.989474E-26

The lowest states of the two searches for AgBS2, in the potential:
group  atoms  Å³/atom  meV/atom
Ima2       8    17.05       0.0
Ima2       8    17.05       0.0
Pm        48    16.95       1.7
Cm        24    16.95       2.1
Cm        24    16.94       2.1
C2/m      16    16.84       2.2
C2/m      16    16.83       2.2
Ima2      24    16.91       2.6
Ima2      24    16.90       3.8
Ima2      24    16.90       3.8
Pbcm      16    16.82       3.8
Pbcm      16    16.83       3.8

The lowest of them:
Ima2; a 5.213, b 8.107, c 6.457, α 90.0, β 90.0, γ 90.0
Ag 4b 0.750 0.929 0.287
B 4a 0.000 0.000 0.821
S 4b 0.250 0.123 0.663
S 4b 0.250 0.621 0.481
Ag has 3 S at 2.46–2.61 Å; B has 4 S at 1.93 Å.

The lowest states of the two searches for Ag3BS3, in the potential:
group    atoms  Å³/atom  meV/atom
P212121     28    18.38       0.0
P21/c       28    17.81       7.5
P21/c       28    17.33       9.0
P21/c       28    17.33       9.0
C2/c        28    18.82      10.2
C2/c        28    18.81      10.2
P-1         14    18.94      11.5
P-1         14    18.94      11.5
P-1         28    18.56      13.4
P-1         28    18.56      13.4
P1          14    18.70      14.3
Cc          14    18.53      15.5

The lowest of them:
P21; a 6.261, b 7.804, c 10.532, α 90.0, β 90.0, γ 90.0
Ag 2a 0.602 0.941 0.848
Ag 2a 0.096 0.746 0.959
Ag 2a 0.256 0.206 0.849
Ag 2a 0.101 0.453 0.652
Ag 2a 0.754 0.188 0.651
Ag 2a 0.598 0.648 0.540
B 2a 0.134 0.877 0.647
B 2a 0.633 0.518 0.853
S 2a 0.998 0.981 0.779
S 2a 0.421 0.912 0.628
S 2a 0.920 0.482 0.872
S 2a 0.498 0.414 0.721
S 2a 0.003 0.235 0.464
S 2a 0.495 0.659 0.964
Ag has 3 or 4 S at 2.50–2.71 Å; B has 3 S at 1.82–1.83 Å.

The lowest states of the two searches for Ag3B5S9, in the potential:
group  atoms  Å³/atom  meV/atom
P1        17    16.86       0.0
P1        34    16.72       1.1
P1        17    16.55       1.1
P1        34    16.68       1.2
P1        34    16.70       1.4
P1        34    17.23       2.1
P1        17    17.04      12.4
P1        17    17.56      17.8
P1        17    17.94      21.2
P1        34    17.57      21.3
P1        34    17.56      21.7
P1        17    18.17      22.0

The lowest of them:
P1; a 5.990, b 6.571, c 8.123, α 76.0, β 86.5, γ 67.6
Ag 0.438 0.179 0.163
Ag 0.904 0.414 0.690
Ag 0.630 0.174 0.562
B 0.250 0.828 0.625
B 0.961 0.728 0.937
B 0.230 0.684 0.279
B 0.412 0.819 0.897
B 0.800 0.551 0.198
S 0.289 0.070 0.704
S 0.253 0.905 0.386
S 0.551 0.436 0.288
S 0.139 0.856 0.043
S 0.483 0.577 0.785
S 0.012 0.418 0.034
S 0.946 0.814 0.698
S 0.644 0.847 0.032
S 0.970 0.591 0.368
Ag has 3 to 5 S at 2.41–2.91 Å; B has 4 S at 1.89–1.99 Å.

The lowest states of the two searches for Ag4B2S5, in the potential:
group  atoms  Å³/atom  meV/atom
P1        22    17.02       0.0
Pc        22    16.80       0.8
P1        22    17.35       2.7
Pc        22    17.70       7.3
P1        44    17.17       9.3
P1        44    17.32      13.3
P-1       22    18.47      40.5
P-1       22    18.47      41.2
C2        11    16.70      46.0
Cc        22    18.20      46.2
P1        22    18.72      46.5
P1        22    18.85      47.2

The lowest of them:
P1; a 6.192, b 6.559, c 10.413, α 87.9, β 89.1, γ 62.4
Ag 0.528 0.613 0.487
Ag 0.608 0.213 0.197
Ag 0.286 0.093 0.357
Ag 0.041 0.603 0.012
Ag 0.789 0.718 0.258
Ag 0.286 0.710 0.234
Ag 0.674 0.351 0.918
Ag 0.169 0.374 0.586
B 0.610 0.858 0.730
B 0.113 0.853 0.765
B 0.354 0.986 0.989
B 0.860 0.015 0.502
S 0.953 0.659 0.761
S 0.816 0.253 0.378
S 0.458 0.658 0.732
S 0.248 0.216 0.116
S 0.970 0.105 0.647
S 0.063 0.716 0.426
S 0.465 0.099 0.847
S 0.577 0.689 0.068
S 0.065 0.966 0.939
S 0.565 0.001 0.552
Ag has 2 to 4 S at 2.38–2.77 Å; B has 4 S at 1.88–2.01 Å.

The lowest states of the two searches for Ag5B3S7, in the potential:
group  atoms  Å³/atom  meV/atom
P1        15    17.33       0.0
P1        15    16.86       0.9
P1        15    17.43       3.3
P1        15    17.43       3.3
P1        15    18.04       3.8
P1        30    17.32       4.0
P1        30    17.46       4.7
P1        15    17.68       5.4
P1        15    17.17       6.0
P1        15    17.18       6.2
P1        15    17.73       8.5
P1        15    18.55       8.5

The lowest of them:
P1; a 6.178, b 6.705, c 7.043, α 93.1, β 92.3, γ 116.6
Ag 0.043 0.949 0.683
Ag 0.671 0.486 0.725
Ag 0.287 0.606 0.837
Ag 0.862 0.670 0.326
Ag 0.673 0.061 0.517
B 0.308 0.084 0.137
B 0.827 0.133 0.056
B 0.284 0.388 0.339
S 0.884 0.283 0.827
S 0.446 0.394 0.110
S 0.489 0.928 0.077
S 0.977 0.926 0.029
S 0.956 0.334 0.288
S 0.468 0.637 0.520
S 0.289 0.115 0.417
Ag has 2 to 5 S at 2.39–2.98 Å; B has 4 S at 1.88–1.99 Å.

The lowest states of the two searches for Ag9BS6, in the potential:
group  atoms  Å³/atom  meV/atom
Cc        32    18.32       0.0
P1        16    18.02       0.2
P1        16    18.02       0.2
P1        48    18.16       1.3
P1        32    17.98       1.4
P1        32    17.98       1.4
P1        48    18.12       1.7
Cc        32    18.31       2.0
P1        16    18.05       2.2
P1        16    18.05       2.2
Cc        32    18.14       4.2
Cc        32    18.40       4.3

The lowest of them:
P1; a 7.359, b 7.361, c 13.008, α 74.1, β 74.1, γ 61.4
Ag 0.139 0.673 0.623
Ag 0.874 0.772 0.925
Ag 0.595 0.155 0.609
Ag 0.442 0.900 0.877
Ag 0.797 0.546 0.615
Ag 0.967 0.408 0.816
Ag 0.029 0.139 0.514
Ag 0.376 0.844 0.674
Ag 0.922 0.072 0.742
Ag 0.685 0.064 0.109
Ag 0.303 0.344 0.425
Ag 0.203 0.609 0.123
Ag 0.938 0.438 0.316
Ag 0.077 0.267 0.115
Ag 0.430 0.913 0.378
Ag 0.668 0.500 0.014
Ag 0.603 0.391 0.242
Ag 0.374 0.845 0.175
B 0.421 0.407 0.868
B 0.938 0.891 0.368
S 0.695 0.246 0.913
S 0.265 0.671 0.921
S 0.474 0.464 0.709
S 0.780 0.810 0.740
S 0.259 0.252 0.922
S 0.188 0.221 0.628
S 0.202 0.735 0.421
S 0.776 0.164 0.413
S 0.994 0.944 0.209
S 0.340 0.250 0.240
S 0.782 0.729 0.422
S 0.752 0.657 0.128
Ag has 2 to 4 S at 2.42–3.05 Å; B has 4 S at 1.91–1.96 Å.

The lowest states of the two searches for AgBSe2, in the potential:
group  atoms  Å³/atom  meV/atom
Ima2       8    19.29       0.0
Ima2       8    19.29       0.0
Pmc21     48    19.23       1.4
Cm        24    19.20       2.0
Cm        24    19.19       2.0
Pnma      32    19.20       2.0
C2/m      16    19.11       2.2
C2/m      16    19.12       2.2
Pm        48    19.15       2.5
P21/m     48    19.16       2.5
Ima2      24    19.17       2.7
C2        24    19.25       3.1

The lowest of them:
Ima2; a 5.519, b 8.292, c 6.742, α 90.0, β 90.0, γ 90.0
Ag 4b 0.750 0.944 0.102
B 4a 0.000 0.000 0.633
Se 4b 0.250 0.870 0.796
Se 4b 0.250 0.130 0.470
Ag has 3 Se at 2.56–2.76 Å; B has 4 Se at 2.06–2.07 Å.

The lowest states of the two searches for Ag3BSe3, in the potential:
group  atoms  Å³/atom  meV/atom
P21/c     28    19.36       0.0
P21/c     28    19.81       0.9
P21/c     28    19.40       6.2
P21/c     28    19.40       6.2
P21/c     28    19.55      11.9
Aea2      28    19.77      12.7
P21/c     28    19.94      17.8
P21/c     28    19.94      17.8
P21/c     56    19.75      17.8
P1        14    19.68      18.1
C2/c      28    20.87      19.5
Cc        14    19.69      20.0

The lowest of them:
P21/c; a 6.590, b 14.000, c 5.954, α 90.0, β 99.4, γ 90.0
Ag 4e 0.867 0.696 0.222
Ag 4e 0.808 0.961 0.057
Ag 4e 0.493 0.562 0.195
B 4e 0.349 0.817 0.210
Se 4e 0.263 0.808 0.855
Se 4e 0.344 0.156 0.691
Se 4e 0.194 0.934 0.303
Ag has 3 or 4 Se at 2.54–2.99 Å; B has 4 Se at 2.05–2.10 Å.

The lowest states of the two searches for Ag4B2Se2S3, in the potential:
group  atoms  Å³/atom  meV/atom
P1        22    18.61       0.0
P1        22    18.22       3.6
C2        11    17.25       5.6
C2        11    17.26       5.6
P1        22    18.96       7.9
P1        44    18.74       8.1
P1        22    19.65       8.2
P1        44    19.13       8.9
P1        22    18.58       9.3
P1        44    19.32      10.8
P-1       22    18.14      11.3
P1        22    18.58      11.6

The lowest of them:
P1; a 6.213, b 8.388, c 8.611, α 68.2, β 87.5, γ 79.4
Ag 0.038 0.405 0.539
Ag 0.501 0.141 0.088
Ag 0.931 0.198 0.891
Ag 0.843 0.859 0.070
Ag 0.552 0.421 0.561
Ag 0.512 0.901 0.490
Ag 0.531 0.790 0.870
Ag 0.297 0.619 0.256
B 0.104 0.530 0.916
B 0.000 0.018 0.356
B 0.988 0.919 0.666
B 0.862 0.408 0.166
Se 0.184 0.957 0.176
Se 0.275 0.374 0.793
Se 0.718 0.060 0.738
Se 0.742 0.573 0.291
S 0.800 0.505 0.928
S 0.751 0.197 0.273
S 0.149 0.760 0.864
S 0.906 0.813 0.519
S 0.161 0.073 0.511
S 0.176 0.402 0.151
Ag has 2 to 4 Se/S at 2.42–2.88 Å; B has 4 Se/S at 1.88–2.09 Å.

The lowest states of the two searches for Ag5B3Se3S4, in the potential:
group  atoms  Å³/atom  meV/atom
P1        30    19.87       0.0
P1        30    19.87       0.6
P1        30    19.73       1.9
P1        30    20.40       4.7
P1        15    19.61       6.1
P1        30    20.58       6.2
P1        30    20.21       8.3
P1        30    18.44       9.1
P1        30    18.50       9.1
P1        30    18.49      10.5
P1        30    18.27      11.2
P1        30    18.58      12.3

The lowest of them:
P1; a 8.500, b 9.363, c 9.442, α 112.0, β 101.9, γ 111.3
Ag 0.559 0.618 0.254
Ag 0.019 0.096 0.740
Ag 0.903 0.127 0.253
Ag 0.619 0.961 0.609
Ag 0.525 0.985 0.309
Ag 0.264 0.671 0.328
Ag 0.488 0.131 0.849
Ag 0.469 0.242 0.204
Ag 0.951 0.721 0.335
Ag 0.155 0.969 0.217
B 0.217 0.739 0.875
B 0.914 0.493 0.543
B 0.907 0.407 0.817
B 0.747 0.754 0.857
B 0.410 0.496 0.543
B 0.448 0.447 0.837
Se 0.826 0.946 0.414
Se 0.276 0.397 0.305
Se 0.464 0.941 0.006
Se 0.307 0.977 0.481
Se 0.830 0.407 0.303
Se 0.969 0.977 0.977
S 0.628 0.694 0.643
S 0.827 0.257 0.892
S 0.128 0.604 0.965
S 0.778 0.351 0.607
S 0.120 0.704 0.669
S 0.351 0.331 0.938
S 0.685 0.624 0.956
S 0.294 0.374 0.631
Ag has 2 to 4 Se/S at 2.52–3.05 Å; B has 3 Se/S at 1.78–1.96 Å.

The lowest states of the two searches for Ag2B2SeS3, in the potential:
group  atoms  Å³/atom  meV/atom
Cm         8    17.38       0.0
Cm         8    17.38       0.0
P1        32    17.39       0.3
C2        16    17.39       0.4
P1        32    17.39       0.4
P1        24    17.39       0.5
P1        24    17.39       0.5
P1        32    17.39       0.5
P1        32    17.39       0.5
P1        32    17.39       0.5
P1        24    17.39       0.6
P1        32    17.39       0.6

The lowest of them:
Cm; a 10.344, b 5.292, c 6.520, α 90.0, β 128.8, γ 90.0
Ag 2a 0.626 0.000 0.786
Ag 2a 0.490 0.500 0.658
B 4b 0.561 0.244 0.253
Se 2a 0.698 0.500 0.562
S 2a 0.184 0.500 0.216
S 2a 0.440 0.000 0.290
S 2a 0.941 0.000 0.983
Ag has 3 Se/S at 2.47–2.64 Å; B has 4 Se/S at 1.92–2.08 Å.

The lowest states of the two searches for Ag3B5SeS8, in the potential:
group  atoms  Å³/atom  meV/atom
P1        34    17.71       0.0
P1        34    18.00       0.0
P1        34    17.82       0.0
P1        17    17.22       1.5
P1        34    17.70       2.5
P1        34    17.20       2.7
P1        34    17.73       3.5
P1        17    17.16       3.6
P1        17    17.16       3.6
P1        17    17.68       5.1
P1        34    17.27       5.1
P1        34    17.24       5.4

The lowest of them:
P1; a 6.652, b 8.037, c 12.175, α 71.0, β 82.1, γ 79.1
Ag 0.151 0.758 0.815
Ag 0.207 0.106 0.988
Ag 0.218 0.621 0.462
Ag 0.081 0.243 0.357
Ag 0.927 0.909 0.515
Ag 0.100 0.465 0.041
B 0.753 0.143 0.823
B 0.743 0.376 0.562
B 0.528 0.056 0.654
B 0.563 0.704 0.638
B 0.890 0.442 0.781
B 0.759 0.673 0.314
B 0.776 0.851 0.051
B 0.567 0.534 0.151
B 0.640 0.221 0.064
B 0.915 0.958 0.249
Se 0.168 0.428 0.831
Se 0.178 0.947 0.323
S 0.663 0.336 0.889
S 0.536 0.034 0.802
S 0.645 0.194 0.523
S 0.499 0.526 0.596
S 0.916 0.273 0.690
S 0.799 0.686 0.703
S 0.951 0.965 0.917
S 0.371 0.904 0.624
S 0.684 0.886 0.354
S 0.544 0.561 0.292
S 0.706 0.653 0.020
S 0.540 0.008 0.084
S 0.952 0.758 0.181
S 0.888 0.185 0.135
S 0.927 0.486 0.431
S 0.430 0.359 0.141
Ag has 2 to 4 Se/S at 2.41–2.87 Å; B has 3 or 4 Se/S at 1.76–2.05 Å.
